# Charges and bonding: AgB3PbF12, polymorph S14

Calculated with VASP (r²SCAN+rVV10, r²SCAN and HSE06).

The nominal charges in AgB3PbF12 are Ag +1, B +3, Pb +2 and F -1.

Charges and bonding of AgB3PbF12 in polymorph S14
Structure: S14 (P21), 34 atoms
Method: Bader basins of the density in r²SCAN with rVV10, by critic2

Bader charges (e) and basin volumes (Å³), as each element's mean (± is the change with lighter settings and to HSE06, and at least 0.01)
Ag: +0.85 ± 0.02, nominal charge +1, volume 19.8
B: +2.51 ± 0.02, nominal charge +3, volume 1.0
Pb: +1.74 ± 0.03, nominal charge +2, volume 19.7
F: -0.84 ± 0.01, nominal charge -1, volume 13.4, sites from -0.85 to -0.83
Nominal charges are assumed with the formula, for every polymorph alike, and need not be this structure's oxidation states

Hirshfeld charges (e), as each element's mean
Ag +0.39, B +0.24, Pb +0.72, F -0.15

Least density on the line between neighbours (e/Å³), as a mean, with their mean distance and the ELF there
B–F: 1.14 at 1.40 Å, ELF 0.64
Ag–F: 0.19 at 2.55 Å, ELF 0.04
Pb–F: 0.18 at 2.62 Å, ELF 0.06
Only the outer shell of B counts in this ELF, which raises it beside that element even where a bond is ionic. A high value there doesn't show covalent bonding.

Range of the smooth density's electrostatic energy at the nuclei, among each element's sites (eV; not core levels: no exchange, correlation or one-centre terms)
Ag 0.00, B 0.14, Pb 0.00, F 0.29

Wall time and hardware
Rough PBE steps, only to start the orbitals (for the charges), in VASP at 600 eV, 34 atoms of S14 (P21), 26 k-points, 159 bands: 293 s on 16 CPU cores (Intel(R) Xeon(R) Processor @ 2.80GHz)
r²SCAN+rVV10, self-consistent (for the charges), in VASP at 600 eV, 34 atoms of S14 (P21), 26 k-points, 159 bands: 503 s on 16 CPU cores (Intel(R) Xeon(R) Processor @ 2.80GHz)
r²SCAN+rVV10, ELF of converged orbitals (for the charges), in VASP at 600 eV, 34 atoms of S14 (P21), 26 k-points, 160 bands: 12 s on 16 CPU cores (Intel(R) Xeon(R) Processor @ 2.80GHz)
Rough PBE steps, only to start the orbitals (for the charges' error bars), in VASP at 500 eV, 34 atoms of S14 (P21), 4 k-points, 165 bands: 14 s on 60 CPU cores (Intel(R) Xeon(R) Processor)
r²SCAN, self-consistent (for the charges' error bars), in VASP at 500 eV, 34 atoms of S14 (P21), 4 k-points, 165 bands: 22 s on 60 CPU cores (Intel(R) Xeon(R) Processor)
HSE06, self-consistent from converged r²SCAN orbitals (for the charges' error bars), in VASP at 500 eV, 34 atoms of S14 (P21), 4 k-points, 150 bands: 228 s on 60 CPU cores (Intel(R) Xeon(R) Processor)
Bader basins in critic2, 34 atoms of S14 (P21), grid 96×100×144: 4.5 s with 16 CPU threads (Intel(R) Xeon(R) Processor @ 2.80GHz)
Hirshfeld charges in critic2, 34 atoms of S14 (P21), grid 96×100×144: 9.3 s with 16 CPU threads (Intel(R) Xeon(R) Processor @ 2.80GHz)
